# The study of a defect for F1-1: SrLi2ThO4

Its self-consistent runs, the preliminary ones and those for corrections included. Energies and band edges depend on the cutoff and k-points, and different programs and functionals share no zero. A gap that is reported also takes in k-points off these meshes
| Program | Functional | Cutoff (eV) | Cell | Å³/atom | k-points | Energy (eV) | Band edges on its mesh (eV) | Pressure (GPa) | Largest force (eV/Å) |
| --- | --- | --- | --- | --- | --- | --- | --- | --- | --- |
| Our DFT code | r2scan+rvv10 | 500 | Li4Sr2Th2O8 | 12.860 | 26 | −38983.81686 | 8.1706 12.7224 | −0.299 | 0.0231 |
| Our DFT code | r2scan+rvv10 | 500 | Li4Sr2Th2O8 | 12.834 | 26 | −38983.81767 | 8.1947 12.7550 | 0.002 | 0.0059 |
| Our DFT code | r2scan+rvv10 | 500 | Li4Sr2Th2O8 | 12.834 | 101 | −38983.81769 | 8.1948 12.7550 | 0.002 | 0.0059 |
| Our DFT code | r2scan (the frozen core as stored) | 500 | Li4Sr2Th2O8 | 12.834 | 26 | −38996.17974 | 8.2161 12.8372 | 1.145 | 0.0129 |
| Our DFT code | r2scan (the frozen core as stored) | 500 | Li4Sr2Th2O8 | 12.834 | 101 | −38996.17975 | 8.2161 12.8372 | 1.145 | 0.0129 |
| Our DFT code | r2scan (the frozen core as stored) | 500 | Li4Sr2Th2O8 | 12.834 | 101 | −38996.17975 | 8.2161 12.8372 |  |  |
| Our DFT code | hse06 (the frozen core as stored) | 500 | Li4Sr2Th2O8 | 12.834 | 19 | −38947.82337 | 7.4790 13.0755 |  |  |
| Our DFT code | r2scan (the frozen core as stored) | 500 | Li4Sr2Th2O8 | 12.834 | 46 | −38996.17974 | 8.2161 12.8372 | 1.145 | 0.0129 |
| VASP | r2scan | 420 | Li4Sr2Th2O8 | 12.834 | 46 | −283.19900 |  | −0.513 | 0.0325 |
| VASP | r2scan+rvv10 | 420 | Li4Sr2Th2O8 | 12.834 | 46 | −280.81793 |  | −1.492 | 0.0249 |
| Our DFT code | r2scan | 500 | Li4Sr2Th2O8 | 12.834 | 26 | −38996.18116 | 8.2158 12.8355 | 1.139 | 0.0135 |
| Our DFT code | r2scan | 500 | Li4Sr2Th2O8 | 12.834 | 101 | −38996.18118 | 8.2158 12.8355 | 1.139 | 0.0135 |
| Our DFT code | r2scan | 500 | Li4Sr2Th2O8 | 12.834 | 26 | −38996.18116 | 8.2158 12.8355 |  |  |
| VASP | r2scan+rvv10 | 420 | Bi2 | 36.734 | 85 | −116.42882 |  | −0.655 | 0.0733 |
| VASP | r2scan+rvv10 | 420 | Li1 | 21.007 | 104 | −2.31585 |  | 0.018 | 0.0000 |
| VASP | r2scan+rvv10 | 420 | Sr1 | 56.701 | 45 | −14.82894 |  | −0.125 | 0.0000 |
| VASP | r2scan+rvv10 | 420 | Th1 | 31.922 | 72 | −73.26877 |  | −0.221 | 0.0000 |
| Our DFT code | r2scan+rvv10 (spin) | 500 | Li2O1 | 7.961 | 20 | −981.73713 | 2.7303 8.6156 | −0.532 | 0.0000 |
| Our DFT code | r2scan+rvv10 | 500 | Li2O1 | 7.912 | 16 | −981.73734 | 2.7731 8.4953 | 0.004 | 0.0000 |
| Our DFT code | r2scan+rvv10 | 500 | Li2O1 | 7.912 | 72 | −981.73738 | 2.7728 8.4953 | 0.003 | 0.0000 |
| Our DFT code | r2scan+rvv10 (spin) | 500 | Sr1O1 | 17.213 | 20 | −4125.34263 | 7.4429 11.2927 | −1.284 | 0.0000 |
| Our DFT code | r2scan+rvv10 | 500 | Sr1O1 | 16.985 | 16 | −4125.34446 | 7.5875 11.3348 | −0.031 | 0.0000 |
| Our DFT code | r2scan+rvv10 | 500 | Sr1O1 | 16.985 | 47 | −4125.34453 | 7.5871 11.3349 | −0.032 | 0.0000 |
| Our DFT code | r2scan+rvv10 (spin) | 500 | Th1O2 | 14.642 | 16 | −14385.11793 | 11.1026 16.0915 | −1.473 | 0.0000 |
| Our DFT code | r2scan+rvv10 | 500 | Th1O2 | 14.537 | 10 | −14385.11937 | 11.2211 16.3034 | −0.025 | 0.0000 |
| Our DFT code | r2scan+rvv10 | 500 | Th1O2 | 14.537 | 45 | −14385.11945 | 11.3355 16.2255 | −0.025 | 0.0000 |
| Our DFT code | r2scan+rvv10 (spin) | 500 | Sr8Bi8O20 | 19.005 | 8 | −139081.84251 | 6.7513 9.3843 | −1.239 | 0.0711 |
| Our DFT code | r2scan+rvv10 | 500 | Sr8Bi8O20 | 18.529 | 5 | −139081.92081 | 7.0587 9.7685 | −0.005 | 0.0093 |
| Our DFT code | r2scan+rvv10 | 500 | Sr8Bi8O20 | 18.529 | 18 | −139081.92317 | 7.0586 9.6984 | −0.008 | 0.0083 |

Its other runs
| Program | Run | Functional | Cutoff or basis | Atoms | k-mesh | Charge | Energy (eV) | Levels round the gap (eV) |
| --- | --- | --- | --- | --- | --- | --- | --- | --- |
| VASP | supercell | pbesol | 300 eV | 96 | one point |  | −690.63238 | 2.951 3.042 7.362 7.382 |
| VASP | supercell | pbesol | 300 eV | 96 | one point | +3 | −700.66762 | 3.058 3.145 4.013 7.354 |
| VASP | supercell | pbesol | 300 eV | 96 | one point | +1 | −693.91620 | 3.134 3.159 6.945 7.141 |
| VASP | supercell | pbesol | 300 eV | 96 | one point | +1 | −693.91670 | 3.135 3.156 6.957 7.157 |
| VASP | supercell | pbesol | 300 eV | 96 | one point | +1 | −693.91387 | 3.137 3.158 6.944 7.147 |
| VASP | supercell | pbesol | 300 eV | 96 | one point | +1 | −693.91975 | 3.137 3.159 6.975 7.171 |
| VASP | supercell | pbesol | 300 eV | 96 | one point | +1 | −693.91877 | 3.142 3.163 6.995 7.175 |
| VASP | supercell | pbesol | 300 eV | 96 | one point | -1 | −682.30734 | 3.169 5.130 7.049 7.305 |
| VASP | supercell | pbesol | 300 eV | 96 | one point | -1 | −681.84773 | 3.166 5.458 6.838 7.207 |
| VASP | supercell | pbesol | 300 eV | 96 | one point | -1 | −681.80001 | 3.135 5.356 6.597 7.480 |
| VASP | supercell | pbesol | 300 eV | 96 | one point | -1 | −682.30810 | 3.166 5.116 7.047 7.294 |
| VASP | supercell | pbesol | 300 eV | 96 | one point | -1 | −682.30857 | 3.167 5.122 7.051 7.311 |
| VASP | supercell | pbesol | 300 eV | 96 | one point | -3 | −669.69070 | 5.420 5.774 7.300 7.445 |
| VASP | supercell | pbesol | 300 eV | 96 | one point | -3 | −669.68888 | 5.438 5.789 7.311 7.442 |
| VASP | supercell | pbesol | 300 eV | 96 | one point | -3 | −669.69163 | 5.425 5.779 7.309 7.441 |
| VASP | supercell | pbesol | 300 eV | 96 | one point | -3 | −669.54843 | 5.431 5.799 6.939 7.448 |
| VASP | supercell | pbesol | 300 eV | 96 | one point | -3 | −669.69749 | 5.363 5.770 7.315 7.449 |
| VASP | supercell | pbesol | 300 eV | 96 | one point | -2 | −675.90034 | 4.981 5.764 7.294 7.456; 3.153 5.125 6.377 7.394 |
| VASP | supercell | pbesol | 300 eV | 96 | one point | -2 | −675.70402 | 5.201 5.697 7.441 7.470; 3.157 5.371 6.288 7.469 |
| VASP | supercell | pbesol | 300 eV | 96 | one point | -2 | −675.90031 | 4.963 5.740 7.277 7.468; 3.155 5.108 6.353 7.380 |
| VASP | supercell | pbesol | 300 eV | 96 | one point |  | −687.78448 | 3.163 5.370 7.044 7.157; 3.089 3.168 6.013 7.146 |
| VASP | supercell | pbesol | 300 eV | 96 | one point |  | −687.78390 | 3.166 5.352 7.036 7.164; 3.094 3.172 5.995 7.140 |
| VASP | supercell | pbesol | 300 eV | 96 | one point |  | −687.78220 | 3.161 5.358 7.022 7.160; 3.088 3.167 6.002 7.125 |
| VASP | supercell | pbesol | 300 eV | 96 | one point | +2 | −697.15975 | 3.123 3.164 7.188 7.363; 3.037 3.141 3.400 7.233 |
| VASP | supercell | pbesol | 300 eV | 96 | one point | +2 | −697.15341 | 3.118 3.148 7.168 7.335; 3.037 3.139 3.374 7.217 |
| VASP | supercell | pbesol | 300 eV | 96 | one point | +2 | −697.15200 | 3.126 3.183 7.185 7.368; 3.042 3.142 3.427 7.231 |
| VASP | supercell | r2scan+rvv10 | 420 eV | 96 | one point |  | −1684.94092 | 2.540 2.635 7.515 7.533 |
| VASP | supercell | r2scan+rvv10 | 420 eV | 96 | one point | +3 | −1734.93079 | 2.648 2.735 4.054 7.473 |
| VASP | supercell | r2scan+rvv10 | 420 eV | 96 | one point | +1 | −1728.55093 | 2.741 2.828 7.166 7.336 |
| VASP | supercell | r2scan+rvv10 | 420 eV | 96 | one point | -1 | −1717.14349 | 2.763 4.886 7.128 7.424 |
| VASP | supercell | r2scan+rvv10 | 420 eV | 96 | one point | -3 | −1704.76465 | 5.179 5.578 7.435 7.580 |
| VASP | supercell | r2scan+rvv10 | 420 eV | 96 | one point | -2 | −1710.97476 | 4.695 5.323 7.362 7.607; 2.757 4.875 6.473 7.505 |
| VASP | supercell | r2scan+rvv10 | 420 eV | 96 | one point |  | −1722.55715 | 2.755 4.968 7.133 7.260; 2.715 2.767 6.124 7.268 |
| VASP | supercell | r2scan+rvv10 | 420 eV | 96 | one point | +2 | −1731.56451 | 2.718 2.793 7.323 7.507; 2.632 2.734 3.273 7.391 |
| VASP | supercell | pbesol | 300 eV | 96 | one point |  | −690.62888 | 2.953 3.044 7.362 7.382 |
| VASP | supercell | r2scan+rvv10 | 420 eV | 96 | one point |  | −1721.79569 | 2.841 3.422 6.263 6.610; 2.716 2.846 4.478 6.520 |
